# Band alignment by G₀W₀ for BaWO4: Ba4SnW3O14

Its self-consistent runs, the preliminary ones and those for corrections included. Energies and band edges depend on the cutoff and k-points, and different programs and functionals share no zero. A gap that is reported also takes in k-points off these meshes
| Program | Functional | Cutoff (eV) | Cell | Å³/atom | k-points | Energy (eV) | Band edges on its mesh (eV) | Pressure (GPa) | Largest force (eV/Å) |
| --- | --- | --- | --- | --- | --- | --- | --- | --- | --- |
| Our DFT code | r2scan+rvv10 | 500 | Ba2W2O8 | 16.536 | 14 | −37273.44495 | 5.7308 10.9381 | −0.373 | 0.0884 |
| Our DFT code | r2scan+rvv10 | 500 | Ba2W2O8 | 16.536 | 34 | −37273.44500 | 5.7308 10.9381 | −0.373 | 0.0884 |
| Our DFT code | r2scan+rvv10 | 500 | Ba2W2O8 | 16.536 | 14 | −37273.44495 | 5.7308 10.9381 |  |  |
| Our DFT code | r2scan+rvv10 | 500 | O16Ba4W4 | 35.791 | 5 | −74544.62696 | −1.1345 3.9514 | −0.377 | 0.0061 |
| Our DFT code | r2scan+rvv10 | 500 | O16Ba4W4 | 35.791 | 10 | −74544.62313 | −1.1344 3.9515 | −0.376 | 0.0061 |
| Our DFT code | r2scan+rvv10 | 500 | Ba4O16W4 | 39.941 | 5 | −74543.57406 | −1.0984 4.1658 | −0.091 | 0.0048 |
| Our DFT code | r2scan+rvv10 | 500 | Ba4O16W4 | 39.941 | 7 | −74543.56968 | −1.0918 4.1742 | −0.090 | 0.0045 |
| Our DFT code | r2scan+rvv10 | 500 | Ba2W2O8 | 16.536 | 31 | −37273.44499 | 5.7308 10.9608 | −0.374 | 0.0884 |
| Our DFT code | r2scan+rvv10 | 500 | O32Ba8W8 | 35.846 | 5 | −149088.86776 | −1.0276 3.8789 | −0.203 | 0.0151 |
| Our DFT code | r2scan+rvv10 | 500 | O32Ba8W8 | 35.846 | 5 | −149088.86107 | −1.0274 3.8790 | −0.202 | 0.0151 |
| Our DFT code | r2scan+rvv10 | 500 | Ba2W2O8 | 16.536 | 37 | −37273.44502 | 5.7308 10.9608 | −0.374 | 0.0884 |
| Our DFT code | r2scan+rvv10 | 500 | O40Ba10W10 | 40.622 | 4 | −186358.99121 | −1.4496 3.4338 | −0.100 | 0.0176 |
| Our DFT code | r2scan+rvv10 | 500 | O40Ba10W10 | 40.622 | 4 | −186358.98196 | −1.4491 3.4341 | −0.099 | 0.0176 |
| Our DFT code | r2scan+rvv10 | 500 | Ba2W2O8 | 16.536 | 38 | −37273.44501 | 5.7308 10.9608 | −0.374 | 0.0884 |
| Our DFT code | r2scan+rvv10 | 500 | O24Ba6W6 | 29.373 | 5 | −111818.04690 | 0.1436 5.2454 | −0.390 | 0.2387 |
| Our DFT code | r2scan+rvv10 | 500 | O24Ba6W6 | 29.373 | 10 | −111818.04194 | 0.1437 5.2456 | −0.389 | 0.2387 |
| Our DFT code | r2scan+rvv10 | 500 | Ba2W2O8 | 16.536 | 8 | −37273.44498 | 5.7308 10.9381 | −0.374 | 0.0884 |
